# Phonons of ZnPb2Br6 in DFT: La2CeZn3Pb3Br21

Calculated with VASP (r²SCAN+rVV10) and phonopy.

## The displacements

| Run | Atom | Displacement (Å) | Energy above the undisplaced cell (meV) | Restoring force over displacement (eV/Å²) | Electronic steps |
| --- | --- | --- | --- | --- | --- |
| 1 | Zn 1 | 0.0136 −0.0147 0.0000 | 1.27 | 5.798 | 9 |
| 2 | Zn 1 | 0.0136 0.0146 0.0000 | 1.46 | 8.364 | 9 |
| 3 | Zn 1 | 0.0023 0.0058 0.0190 | 1.47 | 6.660 | 9 |
| 4 | Zn 3 | 0.0136 −0.0147 0.0000 | 1.16 | 5.494 | 12 |
| 5 | Zn 3 | 0.0136 0.0146 0.0000 | 1.67 | 7.585 | 9 |
| 6 | Zn 3 | 0.0023 0.0058 0.0190 | 1.11 | 6.579 | 11 |
| 7 | Br 5 | 0.0136 −0.0147 0.0000 | 0.46 | 3.725 | 9 |
| 8 | Br 5 | 0.0136 0.0146 0.0000 | 0.46 | 1.214 | 12 |
| 9 | Br 5 | 0.0023 0.0058 0.0190 | −0.90 | 2.923 | 9 |
| 10 | Br 7 | 0.0136 −0.0147 0.0000 | 1.11 | 1.348 | 9 |
| 11 | Br 7 | 0.0136 0.0146 0.0000 | 0.48 | 3.194 | 10 |
| 12 | Br 7 | 0.0023 0.0058 0.0190 | 2.48 | 3.135 | 9 |
| 13 | Br 9 | 0.0136 −0.0147 0.0000 | −0.63 | 1.324 | 9 |
| 14 | Br 9 | 0.0136 0.0146 0.0000 | 0.83 | 3.209 | 12 |
| 15 | Br 9 | 0.0023 0.0058 0.0190 | −1.22 | 3.104 | 9 |
| 16 | Br 11 | 0.0136 −0.0147 0.0000 | 1.05 | 3.746 | 11 |
| 17 | Br 11 | 0.0136 0.0146 0.0000 | −0.04 | 1.217 | 10 |
| 18 | Br 11 | 0.0023 0.0058 0.0190 | 2.02 | 2.933 | 12 |
| 19 | Br 13 | 0.0136 −0.0147 0.0000 | 0.08 | 2.860 | 9 |
| 20 | Br 13 | 0.0136 0.0146 0.0000 | 1.01 | 6.516 | 9 |
| 21 | Br 13 | 0.0023 0.0058 0.0190 | 0.59 | 2.224 | 9 |
| 22 | Br 15 | 0.0136 −0.0147 0.0000 | 0.37 | 1.460 | 9 |
| 23 | Br 15 | 0.0136 0.0146 0.0000 | 0.91 | 3.319 | 9 |
| 24 | Br 15 | 0.0023 0.0058 0.0190 | 0.80 | 5.880 | 9 |
| 25 | Br 17 | 0.0136 −0.0147 0.0000 | 1.38 | 4.227 | 12 |
| 26 | Br 17 | 0.0136 0.0146 0.0000 | 1.64 | 4.375 | 9 |
| 27 | Br 17 | 0.0023 0.0058 0.0190 | 1.11 | 4.125 | 9 |
| 28 | Br 19 | 0.0136 −0.0147 0.0000 | 1.08 | 6.154 | 9 |
| 29 | Br 19 | 0.0136 0.0146 0.0000 | 0.85 | 2.661 | 9 |
| 30 | Br 19 | 0.0023 0.0058 0.0190 | −0.40 | 1.940 | 9 |
| 31 | Br 21 | 0.0136 −0.0147 0.0000 | 1.02 | 2.870 | 9 |
| 32 | Br 21 | 0.0136 0.0146 0.0000 | 1.54 | 6.195 | 9 |
| 33 | Br 21 | 0.0023 0.0058 0.0190 | 0.34 | 2.256 | 10 |
| 34 | Br 23 | 0.0136 −0.0147 0.0000 | 0.19 | 1.407 | 9 |
| 35 | Br 23 | 0.0136 0.0146 0.0000 | 0.44 | 3.366 | 10 |
| 36 | Br 23 | 0.0023 0.0058 0.0190 | 1.50 | 5.601 | 9 |
| 37 | Br 25 | 0.0136 −0.0147 0.0000 | 1.34 | 5.915 | 12 |
| 38 | Br 25 | 0.0136 0.0146 0.0000 | 0.23 | 2.682 | 9 |
| 39 | Br 25 | 0.0023 0.0058 0.0190 | 1.15 | 1.946 | 9 |
| 40 | Br 27 | 0.0136 −0.0147 0.0000 | 0.29 | 4.219 | 10 |
| 41 | Br 27 | 0.0136 0.0146 0.0000 | 0.13 | 4.558 | 10 |
| 42 | Br 27 | 0.0023 0.0058 0.0190 | 0.59 | 4.295 | 9 |
| 43 | Pb 29 | 0.0136 −0.0147 0.0000 | 1.17 | 2.872 | 9 |
| 44 | Pb 29 | 0.0136 0.0146 0.0000 | 0.96 | 3.016 | 12 |
| 45 | Pb 29 | 0.0023 0.0058 0.0190 | 1.13 | 3.013 | 9 |
| 46 | Pb 31 | 0.0136 −0.0147 0.0000 | −0.04 | 2.873 | 9 |
| 47 | Pb 31 | 0.0136 0.0146 0.0000 | 0.29 | 3.146 | 10 |
| 48 | Pb 31 | 0.0023 0.0058 0.0190 | 0.10 | 2.983 | 10 |
| 49 | Pb 33 | 0.0136 −0.0147 0.0000 | 0.61 | 2.883 | 9 |
| 50 | Pb 33 | 0.0136 0.0146 0.0000 | 1.36 | 2.876 | 11 |
| 51 | Pb 33 | 0.0023 0.0058 0.0190 | 0.07 | 2.979 | 11 |
| 52 | Pb 35 | 0.0136 −0.0147 0.0000 | 0.56 | 2.987 | 9 |
| 53 | Pb 35 | 0.0136 0.0146 0.0000 | −0.19 | 2.888 | 11 |
| 54 | Pb 35 | 0.0023 0.0058 0.0190 | 1.14 | 3.001 | 9 |
| 55 | Zn 1 | −0.0136 0.0147 −0.0000 | 1.03 | 5.817 | 9 |
| 56 | Zn 1 | −0.0136 −0.0146 −0.0000 | 1.72 | 7.612 | 10 |
| 57 | Zn 1 | −0.0023 −0.0058 −0.0190 | 1.15 | 6.333 | 9 |
| 58 | Zn 3 | −0.0136 0.0147 −0.0000 | 1.11 | 5.916 | 9 |
| 59 | Zn 3 | −0.0136 −0.0146 −0.0000 | 1.39 | 8.190 | 11 |
| 60 | Zn 3 | −0.0023 −0.0058 −0.0190 | 1.52 | 6.470 | 9 |
| 61 | Br 5 | −0.0136 0.0147 −0.0000 | 1.04 | 3.747 | 11 |
| 62 | Br 5 | −0.0136 −0.0146 −0.0000 | 0.02 | 1.222 | 11 |
| 63 | Br 5 | −0.0023 −0.0058 −0.0190 | 2.07 | 2.935 | 9 |
| 64 | Br 7 | −0.0136 0.0147 −0.0000 | −0.57 | 1.344 | 9 |
| 65 | Br 7 | −0.0136 −0.0146 −0.0000 | 0.80 | 3.223 | 9 |
| 66 | Br 7 | −0.0023 −0.0058 −0.0190 | −1.23 | 3.109 | 10 |
| 67 | Br 9 | −0.0136 0.0147 −0.0000 | 1.16 | 1.360 | 10 |
| 68 | Br 9 | −0.0136 −0.0146 −0.0000 | 0.45 | 3.187 | 9 |
| 69 | Br 9 | −0.0023 −0.0058 −0.0190 | 2.47 | 3.142 | 9 |
| 70 | Br 11 | −0.0136 0.0147 −0.0000 | 0.45 | 3.720 | 9 |
| 71 | Br 11 | −0.0136 −0.0146 −0.0000 | 0.53 | 1.213 | 10 |
| 72 | Br 11 | −0.0023 −0.0058 −0.0190 | −0.84 | 2.916 | 9 |
| 73 | Br 13 | −0.0136 0.0147 −0.0000 | 1.06 | 2.876 | 9 |
| 74 | Br 13 | −0.0136 −0.0146 −0.0000 | 1.53 | 6.184 | 9 |
| 75 | Br 13 | −0.0023 −0.0058 −0.0190 | 0.31 | 2.257 | 9 |
| 76 | Br 15 | −0.0136 0.0147 −0.0000 | 0.21 | 1.391 | 9 |
| 77 | Br 15 | −0.0136 −0.0146 −0.0000 | 0.42 | 3.361 | 12 |
| 78 | Br 15 | −0.0023 −0.0058 −0.0190 | 1.49 | 5.605 | 10 |
| 79 | Br 17 | −0.0136 0.0147 −0.0000 | 0.31 | 4.231 | 10 |
| 80 | Br 17 | −0.0136 −0.0146 −0.0000 | 0.15 | 4.517 | 9 |
| 81 | Br 17 | −0.0023 −0.0058 −0.0190 | 0.57 | 4.278 | 9 |
| 82 | Br 19 | −0.0136 0.0147 −0.0000 | 1.32 | 5.853 | 10 |
| 83 | Br 19 | −0.0136 −0.0146 −0.0000 | 0.23 | 2.704 | 11 |
| 84 | Br 19 | −0.0023 −0.0058 −0.0190 | 1.18 | 1.922 | 11 |
| 85 | Br 21 | −0.0136 0.0147 −0.0000 | 0.13 | 2.856 | 9 |
| 86 | Br 21 | −0.0136 −0.0146 −0.0000 | 1.01 | 6.541 | 9 |
| 87 | Br 21 | −0.0023 −0.0058 −0.0190 | 0.56 | 2.225 | 11 |
| 88 | Br 23 | −0.0136 0.0147 −0.0000 | 0.39 | 1.491 | 12 |
| 89 | Br 23 | −0.0136 −0.0146 −0.0000 | 0.90 | 3.316 | 9 |
| 90 | Br 23 | −0.0023 −0.0058 −0.0190 | 0.80 | 5.871 | 9 |
| 91 | Br 25 | −0.0136 0.0147 −0.0000 | 1.08 | 6.219 | 9 |
| 92 | Br 25 | −0.0136 −0.0146 −0.0000 | 0.84 | 2.654 | 9 |
| 93 | Br 25 | −0.0023 −0.0058 −0.0190 | −0.37 | 1.962 | 12 |
| 94 | Br 27 | −0.0136 0.0147 −0.0000 | 1.41 | 4.236 | 9 |
| 95 | Br 27 | −0.0136 −0.0146 −0.0000 | 1.66 | 4.378 | 9 |
| 96 | Br 27 | −0.0023 −0.0058 −0.0190 | 1.10 | 4.134 | 9 |
| 97 | Pb 29 | −0.0136 0.0147 −0.0000 | −0.01 | 2.879 | 11 |
| 98 | Pb 29 | −0.0136 −0.0146 −0.0000 | 0.27 | 3.141 | 10 |
| 99 | Pb 29 | −0.0023 −0.0058 −0.0190 | 0.07 | 2.984 | 11 |
| 100 | Pb 31 | −0.0136 0.0147 −0.0000 | 1.19 | 2.869 | 9 |
| 101 | Pb 31 | −0.0136 −0.0146 −0.0000 | 0.94 | 3.028 | 12 |
| 102 | Pb 31 | −0.0023 −0.0058 −0.0190 | 1.10 | 3.007 | 12 |
| 103 | Pb 33 | −0.0136 0.0147 −0.0000 | 0.56 | 2.990 | 9 |
| 104 | Pb 33 | −0.0136 −0.0146 −0.0000 | −0.21 | 2.877 | 9 |
| 105 | Pb 33 | −0.0023 −0.0058 −0.0190 | 1.12 | 3.001 | 9 |
| 106 | Pb 35 | −0.0136 0.0147 −0.0000 | 0.63 | 2.919 | 9 |
| 107 | Pb 35 | −0.0136 −0.0146 −0.0000 | 1.35 | 2.874 | 9 |
| 108 | Pb 35 | −0.0023 −0.0058 −0.0190 | 0.06 | 2.970 | 9 |

## The run that the report quotes

```
DAV:   3    -0.828823946004E+03    0.15232E-01   -0.16644E-01   648   0.360E+00    0.325E-01
DAV:   4    -0.828826918648E+03   -0.29726E-02   -0.27573E-02   664   0.138E+00    0.186E-01
DAV:   5    -0.828827474908E+03   -0.55626E-03   -0.33085E-03   624   0.710E-01    0.729E-02
DAV:   6    -0.828827466586E+03    0.83220E-05   -0.85234E-04   632   0.399E-01    0.196E-02
DAV:   7    -0.828827469928E+03   -0.33419E-05   -0.13375E-04   616   0.131E-01    0.107E-02
DAV:   8    -0.828827479143E+03   -0.92151E-05   -0.52311E-05   600   0.544E-02    0.398E-03
DAV:   9    -0.828827478422E+03    0.72070E-06   -0.60086E-06   344   0.343E-02
   1 F= -.82882748E+03 E0= -.82882748E+03  d E =-.545043E-27
```

```
  FREE ENERGIE OF THE ION-ELECTRON SYSTEM (eV)
  ---------------------------------------------------
  free  energy   TOTEN  =      -828.82747842 eV

  energy  without entropy=     -828.82747842  energy(sigma->0) =     -828.82747842
 POSITION                                       TOTAL-FORCE (eV/Angst)
 -----------------------------------------------------------------------------------
      6.63513      6.09765      0.99253         0.001209      0.011809     -0.009935
      6.60766     -1.69241      0.99101         0.001733      0.011243     -0.011282
      5.22023      4.98315      9.36634        -0.101730     -0.039833      0.016329
     12.43666      4.98353      9.37244        -0.006961     -0.004343      0.014062
      4.01892      4.75058      4.87660         0.002466     -0.016805      0.082674
     11.23535      4.75095      4.88271         0.002412     -0.017834      0.084553
      7.64032      2.42053      5.35528        -0.023083      0.035035     -0.104004
      7.61285     -5.36954      5.35376        -0.026356      0.032482     -0.104817
     11.39839      0.87547      5.00852         0.027090     -0.037027      0.106620
      4.18196      0.87509      5.00241         0.025695     -0.037388      0.104802
      7.82671      6.32964      5.48071        -0.000964      0.018651     -0.077671
      7.79924     -1.46043      5.47919        -0.000229      0.019613     -0.082293
     11.57907     -2.48077      1.12597         0.023343     -0.009814     -0.009417
      4.36264     -2.48114      1.11987         0.022091     -0.009465     -0.007705
      8.49244      1.70698      8.89055        -0.009868     -0.005930      0.015804
      8.51991      9.49704      8.89206        -0.012243     -0.011527      0.016989
     14.33242      0.36590      2.13842        -0.046679     -0.002527     -0.004048
      7.11600      0.36553      2.13231        -0.045495     -0.003100     -0.002980
     10.95383     -1.17735      8.32481        -0.018566     -0.009316      0.041004
     10.98130      6.61271      8.32632        -0.018014     -0.013406      0.046594
      7.44946      5.76200      9.24015         0.108431      0.065851      0.001266
      7.43560     -2.01342      9.23865        -0.021558      0.006971      0.007069
      3.33167      1.58733      1.46647         0.003672      0.000725     -0.006550
     10.54810      1.58771      1.47258         0.010852      0.003480     -0.016523
      8.06254     -3.32065      2.03615         0.009313      0.011852     -0.042557
      8.09001      4.46941      2.03767         0.007221      0.009574     -0.044783
      4.70665      2.92660      8.22671         0.038389     -0.007851     -0.002238
     11.92307      2.92697      8.23281         0.047990      0.001180      0.001624
      5.52440      2.79897      3.16721        -0.036979      0.006558     -0.027305
     12.74083      2.79934      3.17332        -0.033566      0.008026     -0.026858
     13.51571      0.49649      7.19537         0.030571     -0.007626      0.022539
      6.29929      0.49611      7.18926         0.033897     -0.006453      0.026131
      9.23370     -3.46146      7.14351        -0.025930     -0.024422      0.039936
      9.26117      4.32861      7.14503        -0.029020     -0.030583      0.033832
      9.77804     -1.03270      3.21990         0.029022      0.023886     -0.039222
      2.56161     -1.03307      3.21380         0.031846      0.028314     -0.041641
 -----------------------------------------------------------------------------------
    total drift:                               -0.002203      0.004673      0.005643
```

## Frequencies at the wave vectors that the supercell holds, in THz

(0.500, 0.500, 0.000): 0.67 0.74 0.76 0.83 0.89 0.94 1.04 1.08 1.11 1.17 1.18 1.19 1.27 1.37 1.49 1.55 1.72 1.76 1.83 1.87 1.89 1.98 2.13 2.17 2.33 2.39 2.40 2.43 2.48 2.58 2.59 2.66 2.80 2.92 3.02 3.06 3.12 3.22 3.37 3.37 3.42 3.52 3.86 3.91 3.97 3.98 5.36 5.37 6.07 6.15 6.23 6.26 6.96 7.02

Further known sources of error: the phonons' missing dipole–dipole term.
